# A search for the whole electrode reaction for S1: BaTi4Ge8

Its self-consistent runs, the preliminary ones and those for corrections included. Energies and band edges depend on the cutoff and k-points, and different programs and functionals share no zero
| Program | Functional | Cutoff (eV) | Cell | Å³/atom | k-points | Energy (eV) | Pressure (GPa) | Largest force (eV/Å) |
| --- | --- | --- | --- | --- | --- | --- | --- | --- |
| VASP | r2scan+rvv10 (spin) | 500 | Ba8Ge16 | 30.294 | 5 | −449.36043 |  | 0.1368 |
| VASP | r2scan+rvv10 | 600 | Ba8Ge16 | 29.812 | 5 | −449.42955 | 0.032 | 0.0044 |
| VASP | r2scan+rvv10 | 600 | Ba8Ge16 | 29.812 | 12 | −449.42167 | 0.514 | 0.0138 |
| VASP | r2scan+rvv10 (spin) | 500 | Ti20Ge16 | 16.005 | 5 | −540.51011 |  | 0.2314 |
| VASP | r2scan+rvv10 | 600 | Ti20Ge16 | 15.833 | 8 | −540.92170 | 0.102 | 0.0179 |
| VASP | r2scan+rvv10 (spin) | 500 | Ti20Ge16 | 15.833 | 16 | −540.55663 |  | 0.0366 |
| VASP | r2scan+rvv10 | 500 | Ti20Ge16 | 15.833 | 16 | −540.55664 |  | 0.0364 |
| VASP | r2scan+rvv10 | 600 | Ti20Ge16 | 15.833 | 24 | −540.88268 | 0.053 | 0.0413 |
| VASP | r2scan+rvv10 (spin) | 500 | Li30Ge8 | 15.769 | 3 | −242.70577 |  | 0.0355 |
| VASP | r2scan+rvv10 | 600 | Li30Ge8 | 15.877 | 4 | −242.95756 | 0.030 | 0.0120 |
| VASP | r2scan+rvv10 | 600 | Li30Ge8 | 15.877 | 10 | −242.91018 | −0.058 | 0.0190 |
| VASP | r2scan+rvv10 (spin) | 500 | Ti10Ge6 | 16.048 | 9 | −241.96565 |  | 0.0800 |
| VASP | r2scan+rvv10 | 600 | Ti10Ge6 | 15.895 | 9 | −242.15638 | −0.026 | 0.0004 |
| VASP | r2scan+rvv10 (spin) | 500 | Ti10Ge6 | 15.895 | 20 | −241.96829 |  | 0.0521 |
| VASP | r2scan+rvv10 | 500 | Ti10Ge6 | 15.895 | 20 | −241.96063 |  | 0.0532 |
| VASP | r2scan+rvv10 (spin) | 600 | Ti10Ge6 | 15.895 | 30 | −242.15535 | −0.069 | 0.0498 |
| VASP | r2scan+rvv10 (spin) | 600 | Ti10Ge6 | 15.895 | 30 | −242.15535 | −0.070 | 0.0494 |
| VASP | r2scan+rvv10 (spin) | 500 | Ba2Li4Ge2 | 24.904 | 10 | −101.65539 |  | 0.0828 |
| VASP | r2scan+rvv10 | 600 | Ba2Li4Ge2 | 24.719 | 16 | −101.67617 | 0.042 | 0.0119 |
| VASP | r2scan+rvv10 | 600 | Ba2Li4Ge2 | 24.719 | 54 | −101.67003 | −0.029 | 0.0109 |
